# A search for the first reaction for F1-1: Na4SrTe2F2

Its self-consistent runs, the preliminary ones and those for corrections included. Energies and band edges depend on the cutoff and k-points, and different programs and functionals share no zero
| Program | Functional | Cutoff (eV) | Cell | Å³/atom | k-points | Energy (eV) | Pressure (GPa) | Largest force (eV/Å) |
| --- | --- | --- | --- | --- | --- | --- | --- | --- |
| VASP | r2scan+rvv10 (spin) | 500 | Sr1F2 | 16.284 | 10 | −38.01568 |  | 0.0000 |
| VASP | r2scan+rvv10 | 600 | Sr1F2 | 15.960 | 8 | −38.01176 | 0.040 | 0.0000 |
| VASP | r2scan+rvv10 | 600 | Sr1F2 | 15.960 | 22 | −38.01267 | 0.046 | 0.0000 |
| VASP | r2scan+rvv10 (spin) | 500 | Sr1Te1 | 37.792 | 8 | −48.85987 |  | 0.0000 |
| VASP | r2scan+rvv10 | 600 | Sr1Te1 | 37.225 | 8 | −48.86227 | −0.003 | 0.0000 |
| VASP | r2scan+rvv10 | 600 | Sr1Te1 | 37.225 | 20 | −48.87360 | −0.071 | 0.0000 |
| VASP | r2scan+rvv10 (spin) | 500 | Na3Te1F1 | 20.095 | 8 | −47.29690 |  | 0.0000 |
| VASP | r2scan+rvv10 | 600 | Na3Te1F1 | 19.891 | 6 | −47.28407 | −0.008 | 0.0000 |
| VASP | r2scan+rvv10 | 600 | Na3Te1F1 | 19.891 | 19 | −47.29899 | 0.017 | 0.0000 |
| VASP | r2scan+rvv10 (spin) | 500 | Na12Te36 | 32.984 | 2 | −970.96861 |  | 0.1124 |
| VASP | r2scan+rvv10 | 600 | Na12Te36 | 31.559 | 2 | −971.21063 | 0.017 | 0.0146 |
| VASP | r2scan+rvv10 | 600 | Na12Te36 | 31.559 | 7 | −971.24126 | −0.015 | 0.0323 |
| VASP | r2scan+rvv10 (spin) | 500 | Sr6Te2O12 | 14.901 | 10 | −289.60964 |  | 0.3232 |
| VASP | r2scan+rvv10 | 600 | Sr6Te2O12 | 14.719 | 6 | −289.64326 | 0.014 | 0.0069 |
| VASP | r2scan+rvv10 | 600 | Sr6Te2O12 | 14.719 | 25 | −289.64472 | 0.018 | 0.0065 |
| VASP | r2scan+rvv10 (spin) | 500 | Na1F1 | 12.387 | 16 | −12.08489 |  | 0.0000 |
| VASP | r2scan+rvv10 | 600 | Na1F1 | 11.807 | 10 | −12.09076 | −0.020 | 0.0000 |
| VASP | r2scan+rvv10 | 600 | Na1F1 | 11.807 | 35 | −12.09080 | 0.127 | 0.0000 |
| VASP | r2scan+rvv10 (spin) | 500 | Na2Te1 | 31.950 | 8 | −35.13751 |  | 0.0000 |
| VASP | r2scan+rvv10 | 600 | Na2Te1 | 31.648 | 4 | −35.10225 | −0.007 | 0.0000 |
| VASP | r2scan+rvv10 | 600 | Na2Te1 | 31.648 | 16 | −35.14547 | −0.074 | 0.0000 |
